# Charges and bonding: NaZn2AsSe, polymorph F2-1

Calculated with VASP (r²SCAN+rVV10, r²SCAN and HSE06).

The nominal charges in NaZn2AsSe are Na +1, Zn +2, As -3 and Se -2.

Charges and bonding of NaZn2AsSe in polymorph F2-1
Structure: F2-1 (Cm), 30 atoms
Method: Bader basins of the density in r²SCAN with rVV10, by critic2

Bader charges (e) and basin volumes (Å³), as each element's mean (± is the change with lighter settings and to HSE06, and at least 0.01)
Na: +0.85 ± 0.01, nominal charge +1, volume 9.5
Zn: +0.62 ± 0.05, nominal charge +2, volume 15.8, sites from +0.47 to +0.73
As: -1.02 ± 0.06, nominal charge -3, volume 30.0, sites from -1.04 to -0.98
Se: -1.07 ± 0.03, nominal charge -2, volume 34.5, sites from -1.08 to -1.06
Nominal charges are assumed with the formula, for every polymorph alike, and need not be this structure's oxidation states

Hirshfeld charges (e), as each element's mean
Na +0.14, Zn +0.19, As -0.23, Se -0.28

Least density on the line between neighbours (e/Å³), as a mean, with their mean distance and the ELF there
Zn–As: 0.46 at 2.41 Å, ELF 0.44
Zn–Se: 0.32 at 2.63 Å, ELF 0.27
Na–Se: 0.07 at 3.01 Å, ELF 0.02
Na–As: 0.07 at 3.08 Å, ELF 0.03
Na–Zn: 0.05 at 3.30 Å, ELF 0.02

Range of the smooth density's electrostatic energy at the nuclei, among each element's sites (eV; not core levels: no exchange, correlation or one-centre terms)
Na 0.52, Zn 0.49, As 0.36, Se 0.37

Wall time and hardware
Rough PBE steps, only to start the orbitals (for the charges), in VASP at 600 eV, 30 atoms of F2-1 (Cm), 25 k-points, 184 bands: 683 s on 16 CPU cores (Intel(R) Xeon(R) Processor)
r²SCAN+rVV10, self-consistent (for the charges), in VASP at 600 eV, 30 atoms of F2-1 (Cm), 25 k-points, 184 bands: 1417 s on 16 CPU cores (Intel(R) Xeon(R) Processor)
r²SCAN+rVV10, ELF of converged orbitals (for the charges), in VASP at 600 eV, 30 atoms of F2-1 (Cm), 25 k-points, 184 bands: 24 s on 16 CPU cores (Intel(R) Xeon(R) Processor)
Rough PBE steps, only to start the orbitals (for the charges' error bars), in VASP at 500 eV, 30 atoms of F2-1 (Cm), 5 k-points, 195 bands: 50 s on 60 CPU cores (Intel(R) Xeon(R) Processor)
r²SCAN, self-consistent (for the charges' error bars), in VASP at 500 eV, 30 atoms of F2-1 (Cm), 5 k-points, 195 bands: 79 s on 60 CPU cores (Intel(R) Xeon(R) Processor)
HSE06, self-consistent from converged r²SCAN orbitals (for the charges' error bars), in VASP at 500 eV, 30 atoms of F2-1 (Cm), 5 k-points, 180 bands: 1122 s on 60 CPU cores (Intel(R) Xeon(R) Processor)
Bader basins in critic2, 30 atoms of F2-1 (Cm), grid 72×72×750: 14.2 s with 16 CPU threads (Intel(R) Xeon(R) Processor)
Hirshfeld charges in critic2, 30 atoms of F2-1 (Cm), grid 72×72×750: 40.2 s with 16 CPU threads (Intel(R) Xeon(R) Processor)
